# A search for the first reaction for F1-1: K6CaPbSe4O12F2

Its self-consistent runs, the preliminary ones and those for corrections included. Energies and band edges depend on the cutoff and k-points, and different programs and functionals share no zero
| Program | Functional | Cutoff (eV) | Cell | Å³/atom | k-points | Energy (eV) | Pressure (GPa) | Largest force (eV/Å) |
| --- | --- | --- | --- | --- | --- | --- | --- | --- |
| VASP | r2scan+rvv10 (spin) | 500 | Ca1F2 | 13.533 | 10 | −30.16720 |  | 0.0000 |
| VASP | r2scan+rvv10 | 600 | Ca1F2 | 13.219 | 8 | −30.17697 | 0.034 | 0.0000 |
| VASP | r2scan+rvv10 | 600 | Ca1F2 | 13.219 | 29 | −30.17707 | 0.015 | 0.0000 |
| VASP | r2scan+rvv10 (spin) | 500 | K4Se2O6 | 18.960 | 8 | −115.28566 |  | 0.1335 |
| VASP | r2scan+rvv10 | 600 | K4Se2O6 | 18.366 | 6 | −115.31293 | −0.014 | 0.0035 |
| VASP | r2scan+rvv10 | 600 | K4Se2O6 | 18.366 | 23 | −115.31324 | 0.005 | 0.0033 |
| VASP | r2scan+rvv10 (spin) | 500 | Pb2Se2O6 | 15.970 | 14 | −185.67066 |  | 0.1150 |
| VASP | r2scan+rvv10 | 600 | Pb2Se2O6 | 15.567 | 11 | −185.69575 | 0.042 | 0.0100 |
| VASP | r2scan+rvv10 | 600 | Pb2Se2O6 | 15.567 | 48 | −185.69539 | 0.017 | 0.0103 |
| VASP | r2scan+rvv10 (spin) | 500 | Pt8Se8 | 19.877 | 6 | −527.49089 |  | 0.1282 |
| VASP | r2scan+rvv10 | 600 | Pt8Se8 | 19.642 | 6 | −527.56257 | 0.029 | 0.0284 |
| VASP | r2scan+rvv10 | 600 | Pt8Se8 | 19.642 | 26 | −527.56258 | 0.008 | 0.0216 |
| VASP | r2scan+rvv10 | 600 | Pt8Se8 | 19.642 | 20 | −527.56280 | 0.006 | 0.0219 |
| VASP | r2scan+rvv10 (spin) | 500 | K8Se4O16 | 17.061 | 6 | −258.66438 |  | 0.2420 |
| VASP | r2scan+rvv10 | 600 | K8Se4O16 | 16.405 | 5 | −258.74893 | −0.015 | 0.0121 |
| VASP | r2scan+rvv10 | 600 | K8Se4O16 | 16.405 | 16 | −258.75004 | −0.025 | 0.0114 |
| VASP | r2scan+rvv10 (spin) | 500 | Pt4Pb2O8 | 13.366 | 19 | −373.93947 |  | 0.1847 |
| VASP | r2scan+rvv10 (spin) | 600 | Pt4Pb2O8 | 13.157 | 26 | −373.98290 | 0.014 | 0.0180 |
| VASP | r2scan+rvv10 | 500 | Pt4Pb2O8 | 13.157 | 42 | −374.00897 |  | 0.0740 |
| VASP | r2scan+rvv10 (spin) | 500 | Pt4Pb2O8 | 13.157 | 42 | −374.00894 |  | 0.0733 |
| VASP | r2scan+rvv10 (spin) | 500 | Pt4Pb2O8 | 13.157 | 42 | −374.00893 |  | 0.0726 |
| VASP | r2scan+rvv10 (spin) | 500 | Pt4Pb2O8 | 13.157 | 42 | −374.00908 |  | 0.0655 |
| VASP | r2scan+rvv10 (spin) | 500 | Pt4Pb2O8 | 13.157 | 42 | −374.00903 |  | 0.0756 |
| VASP | r2scan+rvv10 (spin) | 500 | Pt4Pb2O8 | 13.157 | 42 | −374.00896 |  | 0.0737 |
| VASP | r2scan+rvv10 (spin) | 500 | Pt4Pb2O8 | 13.157 | 42 | −374.00903 |  | 0.0767 |
| VASP | r2scan+rvv10 (spin) | 600 | Pt4Pb2O8 | 13.157 | 128 | −374.10653 | −0.177 | 0.0718 |
| VASP | r2scan+rvv10 (spin) | 600 | Pt4Pb2O8 | 13.157 | 128 | −374.10653 | −0.177 | 0.0719 |
| VASP | r2scan+rvv10 (spin) | 500 | Pb6Se2O10 | 18.627 | 8 | −441.39458 |  | 0.2064 |
| VASP | r2scan+rvv10 | 600 | Pb6Se2O10 | 17.909 | 5 | −441.43919 | 0.006 | 0.0108 |
| VASP | r2scan+rvv10 | 600 | Pb6Se2O10 | 17.909 | 19 | −441.46623 | −0.045 | 0.0135 |
